# A search under pressure: Cs5NaSb2O8

DFT here is VASP in r²SCAN+rVV10.

S1 at 1.5 GPa, as DFT relaxed it:
P-1; a 8.621, b 8.623, c 9.255, α 90.7, β 90.7, γ 90.3
Cs 2i 0.506 0.505 0.751
Cs 2i 0.499 0.006 0.250
Cs 2i 0.007 0.499 0.250
Cs 2i 0.196 0.196 0.988
Cs 2i 0.197 0.802 0.501
Na 2i 0.990 0.991 0.748
Sb 2i 0.741 0.259 0.000
Sb 2i 0.740 0.740 0.499
O 2i 0.475 0.227 0.513
O 2i 0.170 0.829 0.167
O 2i 0.773 0.525 0.486
O 2i 0.475 0.774 0.003
O 2i 0.774 0.475 0.004
O 2i 0.156 0.156 0.649
O 2i 0.186 0.186 0.319
O 2i 0.170 0.831 0.835
Cs has 4 to 9 O at 2.84–3.81 Å; Na has 4 O at 2.22–2.23 Å; Sb has 4 O at 1.88–1.89 Å.

VASP's OSZICAR for S1 at 1.5 GPa, and the stress from its OUTCAR, to which the script adds a correction for the finite basis (the Pulay stress):
       N       E                     dE             d eps       ncg     rms          rms(c)
DAV:   1    -0.519307955619E+03   -0.51931E+03   -0.78949E+00  8312   0.229E+01    0.511E+00
DAV:   2    -0.519182706667E+03    0.12525E+00   -0.99032E-01  9088   0.150E+01    0.317E+00
DAV:   3    -0.519182672451E+03    0.34216E-04   -0.34006E-01  9376   0.484E+00    0.201E+00
DAV:   4    -0.519178510578E+03    0.41619E-02   -0.50006E-02  8816   0.195E+00    0.176E+00
DAV:   5    -0.519181074232E+03   -0.25637E-02   -0.73170E-03  9080   0.111E+00    0.633E-01
DAV:   6    -0.519177652113E+03    0.34221E-02   -0.18260E-02  8648   0.178E+00    0.208E-01
DAV:   7    -0.519177977270E+03   -0.32516E-03   -0.30680E-03  8424   0.178E-01    0.196E-01
DAV:   8    -0.519177945845E+03    0.31425E-04   -0.19862E-04  6728   0.137E-01    0.190E-01
DAV:   9    -0.519177923075E+03    0.22770E-04   -0.13972E-05  4064   0.640E-02    0.206E-01
DAV:  10    -0.519178041924E+03   -0.11885E-03   -0.29858E-04  7592   0.198E-01    0.510E-01
DAV:  11    -0.519178097856E+03   -0.55931E-04   -0.81121E-05  5104   0.750E-02    0.537E-01
DAV:  12    -0.519178096682E+03    0.11741E-05   -0.35924E-05  4800   0.611E-02
   1 F= -.51917810E+03 E0= -.51917810E+03  d E =-.125602E-25
  in kB      12.22199    12.21774    12.08458     0.01931     0.02707     0.04639
  external pressure =       12.17 kB  Pullay stress =        0.00 kB

S5 at 1.5 GPa, as DFT relaxed it:
C2/c; a 19.413, b 8.587, c 9.189, α 90.0, β 116.6, γ 90.0
Cs 8f 0.397 0.195 0.381
Cs 8f 0.258 0.485 0.506
Cs 4e 0.000 0.998 0.750
Na 4e 0.000 0.477 0.250
Sb 8f 0.128 0.243 0.129
O 8f 0.074 0.652 0.430
O 8f 0.110 0.973 0.602
O 8f 0.098 0.317 0.284
O 8f 0.236 0.270 0.211
Cs has 6 to 8 O at 2.87–3.42 Å; Na has 4 O at 2.23–2.25 Å; Sb has 4 O at 1.88–1.89 Å.

VASP's OSZICAR for S5 at 1.5 GPa, and the stress from its OUTCAR, to which the script adds a correction for the finite basis (the Pulay stress):
       N       E                     dE             d eps       ncg     rms          rms(c)
DAV:   1    -0.519243570415E+03   -0.51924E+03   -0.82391E+00  5984   0.229E+01    0.522E+00
DAV:   2    -0.519107742470E+03    0.13583E+00   -0.10237E+00  6496   0.152E+01    0.325E+00
DAV:   3    -0.519108260434E+03   -0.51796E-03   -0.35565E-01  6672   0.487E+00    0.212E+00
DAV:   4    -0.519104270640E+03    0.39898E-02   -0.51847E-02  6240   0.203E+00    0.189E+00
DAV:   5    -0.519107135094E+03   -0.28645E-02   -0.82554E-03  6480   0.122E+00    0.641E-01
DAV:   6    -0.519103504477E+03    0.36306E-02   -0.18611E-02  6176   0.182E+00    0.188E-01
DAV:   7    -0.519103831851E+03   -0.32737E-03   -0.31340E-03  6072   0.182E-01    0.202E-01
DAV:   8    -0.519103787769E+03    0.44082E-04   -0.19655E-04  4840   0.138E-01    0.183E-01
DAV:   9    -0.519103720470E+03    0.67299E-04   -0.15993E-04  4816   0.910E-02    0.229E-01
DAV:  10    -0.519103763002E+03   -0.42532E-04   -0.96955E-06  2880   0.964E-02    0.254E-01
DAV:  11    -0.519103753241E+03    0.97611E-05   -0.16180E-05  3080   0.481E-02    0.244E-01
DAV:  12    -0.519103736005E+03    0.17236E-04   -0.83953E-06  2880   0.507E-02    0.213E-01
DAV:  13    -0.519103711539E+03    0.24465E-04   -0.48921E-06  2880   0.570E-02    0.192E-01
DAV:  14    -0.519103689505E+03    0.22034E-04   -0.68150E-06  2880   0.429E-02    0.177E-01
DAV:  15    -0.519103680481E+03    0.90240E-05   -0.94639E-06  2944   0.451E-02
   1 F= -.51910368E+03 E0= -.51910368E+03  d E =-.214965E-19
  in kB      14.50992    14.41899    14.50667    -0.00000    -0.00000    -0.14833
  external pressure =       14.48 kB  Pullay stress =        0.00 kB

S12 at 1.5 GPa, as DFT relaxed it:
P1; a 8.592, b 8.862, c 14.357, α 90.2, β 107.3, γ 90.6
Cs 0.007 0.998 0.007
Cs 0.149 0.505 0.325
Cs 0.007 0.487 0.044
Cs 0.857 0.001 0.664
Cs 0.174 0.998 0.354
Cs 0.379 0.782 0.172
Cs 0.729 0.717 0.823
Cs 0.947 0.714 0.493
Cs 0.502 0.495 0.004
Cs 0.341 0.013 0.665
Cs 0.503 0.994 0.971
Cs 0.334 0.502 0.657
Cs 0.781 0.225 0.198
Cs 0.138 0.290 0.840
Cs 0.543 0.286 0.478
Na 0.850 0.493 0.668
Na 0.665 0.968 0.361
Na 0.648 0.523 0.308
Sb 0.988 0.256 0.494
Sb 0.833 0.755 0.164
Sb 0.186 0.756 0.826
Sb 0.505 0.757 0.496
Sb 0.332 0.246 0.184
Sb 0.674 0.248 0.846
O 0.746 0.759 0.028
O 0.037 0.678 0.711
O 0.285 0.720 0.488
O 0.060 0.780 0.192
O 0.398 0.730 0.817
O 0.559 0.718 0.379
O 0.151 0.965 0.832
O 0.852 0.393 0.409
O 0.740 0.901 0.226
O 0.171 0.667 0.942
O 0.985 0.303 0.622
O 0.791 0.560 0.203
O 0.117 0.226 0.192
O 0.449 0.284 0.810
O 0.911 0.056 0.462
O 0.326 0.200 0.055
O 0.786 0.388 0.792
O 0.205 0.271 0.490
O 0.755 0.257 0.984
O 0.541 0.967 0.514
O 0.402 0.449 0.211
O 0.697 0.047 0.809
O 0.639 0.638 0.595
O 0.468 0.121 0.279
Cs has 4 to 8 O at 2.80–3.56 Å; Na has 4 O at 2.21–2.43 Å; Sb has 4 O at 1.88–1.89 Å.

VASP's OSZICAR for S12 at 1.5 GPa, and the stress from its OUTCAR, to which the script adds a correction for the finite basis (the Pulay stress):
       N       E                     dE             d eps       ncg     rms          rms(c)
DAV:   1    -0.778504388774E+03   -0.77850E+03   -0.11401E+01  9224   0.249E+01    0.597E+00
DAV:   2    -0.778498212049E+03    0.61767E-02   -0.84819E-01  9576   0.829E+00    0.397E+00
DAV:   3    -0.778484123897E+03    0.14088E-01   -0.19755E-01  9880   0.557E+00    0.150E+00
DAV:   4    -0.778485381253E+03   -0.12574E-02   -0.38318E-02  9792   0.118E+00    0.138E+00
DAV:   5    -0.778484753192E+03    0.62806E-03   -0.69919E-03  9856   0.550E-01    0.856E-01
DAV:   6    -0.778484554858E+03    0.19833E-03   -0.21911E-03  9008   0.630E-01    0.267E-01
DAV:   7    -0.778484642424E+03   -0.87566E-04   -0.10451E-03  9008   0.261E-01    0.170E-01
DAV:   8    -0.778484631700E+03    0.10725E-04   -0.27016E-04  6712   0.951E-02    0.121E-01
DAV:   9    -0.778484573477E+03    0.58223E-04   -0.75684E-05  5128   0.934E-02    0.852E-02
DAV:  10    -0.778484563078E+03    0.10399E-04   -0.75804E-05  4960   0.735E-02
   1 F= -.77848456E+03 E0= -.77848456E+03  d E =-.688760E-17
  in kB      13.34977    13.36124    13.31110    -0.00923     0.02361     0.00766
  external pressure =       13.34 kB  Pullay stress =        0.00 kB

Cs3SbO4 at 1.5 GPa, as DFT relaxed it:
Pnma; a 8.548, b 9.862, c 8.719, α 90.0, β 90.0, γ 90.0
Cs 4c 0.314 0.750 0.048
Cs 8d 0.467 0.032 0.279
Sb 4c 0.231 0.250 0.008
O 8d 0.667 0.911 0.051
O 4c 0.025 0.250 0.928
O 4c 0.219 0.250 0.224
Cs has 2 or 7 O at 2.84–3.38 Å; Sb has 4 O at 1.88–1.89 Å.

VASP's OSZICAR for Cs3SbO4 at 1.5 GPa, and the stress from its OUTCAR, to which the script adds a correction for the finite basis (the Pulay stress):
       N       E                     dE             d eps       ncg     rms          rms(c)
DAV:   1    -0.564864491851E+03   -0.56486E+03   -0.93246E+00  4912   0.224E+01    0.566E+00
DAV:   2    -0.564721474161E+03    0.14302E+00   -0.10536E+00  5256   0.150E+01    0.364E+00
DAV:   3    -0.564724094857E+03   -0.26207E-02   -0.40977E-01  5416   0.483E+00    0.216E+00
DAV:   4    -0.564717903032E+03    0.61918E-02   -0.63355E-02  4976   0.226E+00    0.189E+00
DAV:   5    -0.564720658783E+03   -0.27558E-02   -0.97415E-03  5344   0.111E+00    0.714E-01
DAV:   6    -0.564717372695E+03    0.32861E-02   -0.22010E-02  5112   0.170E+00    0.218E-01
DAV:   7    -0.564717709984E+03   -0.33729E-03   -0.37284E-03  4936   0.221E-01    0.156E-01
DAV:   8    -0.564717782427E+03   -0.72444E-04   -0.35451E-04  3944   0.133E-01    0.143E-01
DAV:   9    -0.564717563606E+03    0.21882E-03   -0.19196E-03  4680   0.437E-01    0.702E-02
DAV:  10    -0.564717554000E+03    0.96066E-05   -0.27657E-04  4344   0.107E-01    0.473E-02
DAV:  11    -0.564717543240E+03    0.10760E-04   -0.16476E-05  2576   0.547E-02    0.232E-02
DAV:  12    -0.564717547694E+03   -0.44544E-05   -0.51935E-05  3120   0.526E-02
   1 F= -.56471755E+03 E0= -.56471755E+03  d E =-.154001E-20
  in kB      13.21503    13.81260    13.05684     0.00000     0.00000     0.00000
  external pressure =       13.36 kB  Pullay stress =        0.00 kB

Na3SbO4 at 1.5 GPa, as DFT relaxed it:
C2/c; a 6.378, b 12.839, c 5.361, α 90.0, β 122.2, γ 90.0
Na 4e 0.000 0.814 0.250
Na 4e 0.000 0.703 0.750
Na 4e 0.000 0.937 0.750
Sb 4e 0.500 0.933 0.750
O 8f 0.276 0.830 0.746
O 8f 0.800 0.550 0.801
Na has 6 O at 2.24–2.53 Å; Sb has 6 O at 1.94–2.09 Å.

VASP's OSZICAR for Na3SbO4 at 1.5 GPa, and the stress from its OUTCAR, to which the script adds a correction for the finite basis (the Pulay stress):
       N       E                     dE             d eps       ncg     rms          rms(c)
DAV:   1    -0.146737718985E+03   -0.14674E+03   -0.22965E+00 13800   0.199E+01    0.257E+00
DAV:   2    -0.146642157470E+03    0.95562E-01   -0.37296E-01 15768   0.128E+01    0.103E+00
DAV:   3    -0.146640221312E+03    0.19362E-02   -0.62614E-02 15888   0.279E+00    0.986E-01
DAV:   4    -0.146640396814E+03   -0.17550E-03   -0.34047E-03 15800   0.493E-01    0.988E-01
DAV:   5    -0.146641172811E+03   -0.77600E-03   -0.69044E-03 15640   0.123E+00    0.492E-01
DAV:   6    -0.146639102305E+03    0.20705E-02   -0.42621E-03 14672   0.151E+00    0.516E-01
DAV:   7    -0.146639118346E+03   -0.16042E-04   -0.13612E-03 14840   0.379E-01    0.149E-01
DAV:   8    -0.146639142187E+03   -0.23841E-04   -0.83320E-05 14632   0.853E-02    0.849E-02
DAV:   9    -0.146639111532E+03    0.30656E-04   -0.60803E-05 13616   0.125E-01    0.342E-02
DAV:  10    -0.146639100484E+03    0.11047E-04   -0.80265E-06  6704   0.430E-02    0.236E-03
DAV:  11    -0.146639088020E+03    0.12464E-04   -0.23016E-06  5864   0.543E-02    0.978E-03
DAV:  12    -0.146639086431E+03    0.15889E-05   -0.12127E-06  5624   0.245E-02
   1 F= -.14663909E+03 E0= -.14663909E+03  d E =-.445118E-31
  in kB      12.67056    12.64982    12.51476    -0.00000    -0.00000    -0.12124
  external pressure =       12.61 kB  Pullay stress =        0.00 kB
